# A comparison of methods: TaTi4NbVPS16Cl4 (part 1 of 2)

The nominal charges in TaTi4NbVPS16Cl4 are Ta +5, Ti +4, Nb +5, V +5, P +5, S -2 and Cl -1.

VASP's OUTCAR for polymorph F1, relaxed in r2SCAN+D3(BJ)
  FREE ENERGIE OF THE ION-ELECTRON SYSTEM (eV)
  ---------------------------------------------------
  free  energy   TOTEN  =      -705.04480931 eV
  energy  without entropy=     -705.03530194  energy(sigma->0) =     -705.04005563
 Edisp (eV)   -9.21699
  in kB      -3.28770    -4.55650    -3.19558     0.00000     0.00000     0.09403
  external pressure =       -3.68 kB  Pullay stress =        0.00 kB
 VOLUME and BASIS-vectors are now :
 -----------------------------------------------------------------------------
  energy-cutoff  :      600.00
  volume of cell :     1109.90
      direct lattice vectors                 reciprocal lattice vectors
    -4.602380241 -0.000000000  9.149161906    -0.000111251  0.000000000  0.109243665
     8.923385875 -6.793898120  0.009087316     0.056003853 -0.073595452  0.028172092
     8.923385875  6.793898120  0.009087316     0.056003853  0.073595452  0.028172092
  length of vectors
    10.241536382 11.215344387 11.215344387     0.109243722  0.096676723  0.096676723

VASP's OUTCAR for polymorph F1, relaxed in r2SCAN+D4
  FREE ENERGIE OF THE ION-ELECTRON SYSTEM (eV)
  ---------------------------------------------------
  free  energy   TOTEN  =      -702.14673466 eV
  energy  without entropy=     -702.13705075  energy(sigma->0) =     -702.14189271
  Edisp (eV):   -6.17938
  in kB      -3.20661    -4.60839    -3.18091     0.00000     0.00000     0.11732
  external pressure =       -3.67 kB  Pullay stress =        0.00 kB
 VOLUME and BASIS-vectors are now :
 -----------------------------------------------------------------------------
  energy-cutoff  :      600.00
  volume of cell :     1131.05
      direct lattice vectors                 reciprocal lattice vectors
    -4.682645328 -0.000000000  9.232995323     0.000325451  0.000000000  0.108472271
     9.006994045 -6.810696463 -0.027023841     0.055597015 -0.073413931  0.028196820
     9.006994045  6.810696463 -0.027023841     0.055597015  0.073413931  0.028196820
  length of vectors
    10.352553786 11.292132586 11.292132586     0.108472759  0.096310405  0.096310405

VASP's OUTCAR for polymorph F1, relaxed in r2SCAN+rVV10
  FREE ENERGIE OF THE ION-ELECTRON SYSTEM (eV)
  ---------------------------------------------------
  free  energy   TOTEN  =      -685.36654620 eV
  energy  without entropy=     -685.35657458  energy(sigma->0) =     -685.36156039
  in kB      -3.28554    -4.67619    -3.32783     0.00000    -0.00000    -0.01029
  external pressure =       -3.76 kB  Pullay stress =        0.00 kB
 VOLUME and BASIS-vectors are now :
 -----------------------------------------------------------------------------
  energy-cutoff  :      600.00
  volume of cell :     1116.40
      direct lattice vectors                 reciprocal lattice vectors
    -4.579301932  0.000000000  9.195658860     0.000492836 -0.000000000  0.108992391
     8.940960749 -6.804600744 -0.040428772     0.056048610 -0.073479697  0.027911378
     8.940960749  6.804600744 -0.040428772     0.056048610  0.073479697  0.027911378
  length of vectors
    10.272786772 11.235880245 11.235880245     0.108993505  0.096538891  0.096538891

VASP's OUTCAR for polymorph F2, relaxed in r2SCAN+D3(BJ)
  FREE ENERGIE OF THE ION-ELECTRON SYSTEM (eV)
  ---------------------------------------------------
  free  energy   TOTEN  =      -704.69426008 eV
  energy  without entropy=     -704.69425698  energy(sigma->0) =     -704.69425853
 Edisp (eV)   -9.24441
  in kB      -3.06971    -3.08539    -3.05486     0.01485     0.02625     0.01248
  external pressure =       -3.07 kB  Pullay stress =        0.00 kB
 VOLUME and BASIS-vectors are now :
 -----------------------------------------------------------------------------
  energy-cutoff  :      600.00
  volume of cell :     1106.61
      direct lattice vectors                 reciprocal lattice vectors
     9.528897803 -0.000876814 -0.002385899     0.104953648  0.031349298  0.027285349
    -3.089166325 10.342831398 -0.000777948     0.000018498  0.096693733  0.038344777
    -1.589358940 -4.452912223 11.229641682     0.000022300  0.000013359  0.089058490
  length of vectors
     9.528898142 10.794309173 12.184389250     0.112882846  0.104019230  0.089058494

VASP's OUTCAR for polymorph F2, relaxed in r2SCAN+D4
  FREE ENERGIE OF THE ION-ELECTRON SYSTEM (eV)
  ---------------------------------------------------
  free  energy   TOTEN  =      -701.78211736 eV
  energy  without entropy=     -701.78203654  energy(sigma->0) =     -701.78207695
  Edisp (eV):   -6.19041
  in kB      -3.63995    -3.58372    -4.19777    -0.17921    -0.45336    -0.28044
  external pressure =       -3.81 kB  Pullay stress =        0.00 kB
 VOLUME and BASIS-vectors are now :
 -----------------------------------------------------------------------------
  energy-cutoff  :      600.00
  volume of cell :     1128.80
      direct lattice vectors                 reciprocal lattice vectors
     9.613503721  0.001317338  0.000683987     0.104014029  0.031968783  0.027245229
    -3.202391033 10.418234605  0.001296070    -0.000015876  0.095975909  0.038287677
    -1.570025288 -4.495899499 11.269242579    -0.000006311 -0.000012978  0.088731051
  length of vectors
     9.613503836 10.899308340 12.234129312     0.112174969  0.103331126  0.088731052

VASP's OUTCAR for polymorph F2, relaxed in r2SCAN+rVV10
  FREE ENERGIE OF THE ION-ELECTRON SYSTEM (eV)
  ---------------------------------------------------
  free  energy   TOTEN  =      -685.00251351 eV
  energy  without entropy=     -685.00248883  energy(sigma->0) =     -685.00250117
  in kB      -3.39310    -3.32363    -3.63332     0.05825     0.06765    -0.27691
  external pressure =       -3.45 kB  Pullay stress =        0.00 kB
 VOLUME and BASIS-vectors are now :
 -----------------------------------------------------------------------------
  energy-cutoff  :      600.00
  volume of cell :     1115.34
      direct lattice vectors                 reciprocal lattice vectors
     9.551011922  0.073858175 -0.049266256     0.104586366  0.032461126  0.026451214
    -3.197477266 10.352362111 -0.061879913    -0.000553188  0.096650506  0.037650990
    -1.488231325 -4.408284237 11.294248376     0.000453182  0.000671135  0.088862309
  length of vectors
     9.551424549 10.835086122 12.215066466     0.112657443  0.103726676  0.088865999

VASP's OUTCAR for polymorph F3, relaxed in r2SCAN+D3(BJ)
  FREE ENERGIE OF THE ION-ELECTRON SYSTEM (eV)
  ---------------------------------------------------
  free  energy   TOTEN  =      -704.92952676 eV
  energy  without entropy=     -704.91182392  energy(sigma->0) =     -704.92067534
 Edisp (eV)   -9.22303
  in kB      -3.26019    -3.82971    -4.03974     0.02603     0.52239    -0.01849
  external pressure =       -3.71 kB  Pullay stress =        0.00 kB
 VOLUME and BASIS-vectors are now :
 -----------------------------------------------------------------------------
  energy-cutoff  :      600.00
  volume of cell :     1109.17
      direct lattice vectors                 reciprocal lattice vectors
    10.104682872  0.007399951  0.005805886     0.099006926 -0.034668812 -0.030493616
     3.696814780 10.561629000 -0.004881748    -0.000060430  0.094696341 -0.015522057
     3.799769712  1.706612704 10.396841082    -0.000055317  0.000063824  0.096192801
  length of vectors
    10.104687250 11.189927188 11.200226840     0.109243575  0.095960070  0.096192838

VASP's OUTCAR for polymorph F3, relaxed in r2SCAN+D4
  FREE ENERGIE OF THE ION-ELECTRON SYSTEM (eV)
  ---------------------------------------------------
  free  energy   TOTEN  =      -702.02868755 eV
  energy  without entropy=     -702.01018746  energy(sigma->0) =     -702.01943751
  Edisp (eV):   -6.18593
  in kB      -3.24345    -3.82245    -4.04599     0.02706     0.57400    -0.01401
  external pressure =       -3.70 kB  Pullay stress =        0.00 kB
 VOLUME and BASIS-vectors are now :
 -----------------------------------------------------------------------------
  energy-cutoff  :      600.00
  volume of cell :     1129.87
      direct lattice vectors                 reciprocal lattice vectors
    10.145459930 -0.006427159 -0.005197385     0.098529257 -0.034119311 -0.030031567
     3.697243051 10.641366178  0.040308559     0.000051435  0.094015093 -0.015857628
     3.801404280  1.763603755 10.468204605     0.000048721 -0.000378952  0.095573515
  length of vectors
    10.145463297 11.265429645 11.275827258     0.108508234  0.095343090  0.095574279

VASP's OUTCAR for polymorph F3, relaxed in r2SCAN+rVV10
  FREE ENERGIE OF THE ION-ELECTRON SYSTEM (eV)
  ---------------------------------------------------
  free  energy   TOTEN  =      -685.25001863 eV
  energy  without entropy=     -685.23168970  energy(sigma->0) =     -685.24085417
  in kB      -3.30232    -3.82419    -4.18420     0.11184     0.55235     0.00943
  external pressure =       -3.77 kB  Pullay stress =        0.00 kB
 VOLUME and BASIS-vectors are now :
 -----------------------------------------------------------------------------
  energy-cutoff  :      600.00
  volume of cell :     1115.63
      direct lattice vectors                 reciprocal lattice vectors
    10.119726160  0.004290646  0.006445160     0.098850826 -0.034378482 -0.030376847
     3.690063732 10.583617454  0.030192091    -0.000030337  0.094539885 -0.015303128
     3.790832362  1.688675397 10.424808471    -0.000061027 -0.000252550  0.095988125
  length of vectors
    10.119729122 11.208498576 11.220457488     0.108977606  0.095770437  0.095988476

VASP's OUTCAR for polymorph S42, relaxed in r2SCAN+D3(BJ)
  FREE ENERGIE OF THE ION-ELECTRON SYSTEM (eV)
  ---------------------------------------------------
  free  energy   TOTEN  =      -704.76056214 eV
  energy  without entropy=     -704.73333670  energy(sigma->0) =     -704.74694942
 Edisp (eV)   -9.09748
  in kB      -3.05714    -3.18360    -3.18384    -0.00183     0.00872     0.00264
  external pressure =       -3.14 kB  Pullay stress =        0.00 kB
 VOLUME and BASIS-vectors are now :
 -----------------------------------------------------------------------------
  energy-cutoff  :      600.00
  volume of cell :     1123.60
      direct lattice vectors                 reciprocal lattice vectors
     6.793179019 -0.000139207 -0.000015496     0.147206483 -0.000067959 -0.000102225
     0.004844055 10.491553141  0.000806598     0.000001923  0.095315785 -0.013178019
     0.011954318  2.179669164 15.765411542     0.000000145 -0.000004877  0.063430671
  length of vectors
     6.793179020 10.491554290 15.915379407     0.147206534  0.096222445  0.063430671

VASP's OUTCAR for polymorph S42, relaxed in r2SCAN+D4
  FREE ENERGIE OF THE ION-ELECTRON SYSTEM (eV)
  ---------------------------------------------------
  free  energy   TOTEN  =      -701.90893874 eV
  energy  without entropy=     -701.88233958  energy(sigma->0) =     -701.89563916
  Edisp (eV):   -6.10682
  in kB      -3.14120    -2.78597    -2.93875     0.00460     0.09692    -0.01353
  external pressure =       -2.96 kB  Pullay stress =        0.00 kB
 VOLUME and BASIS-vectors are now :
 -----------------------------------------------------------------------------
  energy-cutoff  :      600.00
  volume of cell :     1144.96
      direct lattice vectors                 reciprocal lattice vectors
     6.810704270 -0.000002013  0.000068440     0.146827695 -0.000079262 -0.000099603
     0.005706293 10.605477040 -0.027755089     0.000000156  0.094257574 -0.012735002
     0.011905057  2.140911897 15.845867677    -0.000000634  0.000165099  0.063085630
  length of vectors
     6.810704271 10.605514893 15.989845775     0.146827750  0.095113987  0.063085846

VASP's OUTCAR for polymorph S42, relaxed in r2SCAN+rVV10
  FREE ENERGIE OF THE ION-ELECTRON SYSTEM (eV)
  ---------------------------------------------------
  free  energy   TOTEN  =      -685.10162767 eV
  energy  without entropy=     -685.07469195  energy(sigma->0) =     -685.08815981
  in kB      -3.21730    -2.80613    -2.99919     0.00945     0.11246    -0.01274
  external pressure =       -3.01 kB  Pullay stress =        0.00 kB
 VOLUME and BASIS-vectors are now :
 -----------------------------------------------------------------------------
  energy-cutoff  :      600.00
  volume of cell :     1131.11
      direct lattice vectors                 reciprocal lattice vectors
     6.803848001  0.000222376 -0.000202474     0.146975652 -0.000074794 -0.000102710
     0.005360263 10.532860207  0.000346472    -0.000003491  0.094941404 -0.013035117
     0.012132751  2.167041127 15.783661791     0.000001885 -0.000002085  0.063356939
  length of vectors
     6.803848008 10.532861576 15.931735435     0.146975707  0.095832064  0.063356939

VASP's OUTCAR for polymorph S75, relaxed in r2SCAN+D3(BJ)
  FREE ENERGIE OF THE ION-ELECTRON SYSTEM (eV)
  ---------------------------------------------------
  free  energy   TOTEN  =      -704.41965980 eV
  energy  without entropy=     -704.41461099  energy(sigma->0) =     -704.41713539
 Edisp (eV)   -9.19255
  in kB      -3.17504    -3.06193    -3.12966    -0.01328     0.08033    -0.01009
  external pressure =       -3.12 kB  Pullay stress =        0.00 kB
 VOLUME and BASIS-vectors are now :
 -----------------------------------------------------------------------------
  energy-cutoff  :      600.00
  volume of cell :     1112.81
      direct lattice vectors                 reciprocal lattice vectors
    10.233237268 -0.003152138 -0.002446818     0.097701844 -0.037100562 -0.031429805
     3.978520152 10.477209185 -0.000050705     0.000025717  0.095435424 -0.015390701
     3.973302453  1.672429236 10.377121678     0.000023037 -0.000008282  0.096358349
  length of vectors
    10.233238046 11.207164445 11.236939363     0.109132647  0.096668478  0.096358353

VASP's OUTCAR for polymorph S75, relaxed in r2SCAN+D4
  FREE ENERGIE OF THE ION-ELECTRON SYSTEM (eV)
  ---------------------------------------------------
  free  energy   TOTEN  =      -701.53309954 eV
  energy  without entropy=     -701.52965607  energy(sigma->0) =     -701.53137780
  Edisp (eV):   -6.16476
  in kB      -3.15590    -3.01957    -3.01903    -0.06148     0.07824    -0.03654
  external pressure =       -3.06 kB  Pullay stress =        0.00 kB
 VOLUME and BASIS-vectors are now :
 -----------------------------------------------------------------------------
  energy-cutoff  :      600.00
  volume of cell :     1134.09
      direct lattice vectors                 reciprocal lattice vectors
    10.340173271  0.021603841  0.018686538     0.096844539 -0.037114554 -0.031439455
     4.045432966 10.534102048  0.025750729    -0.000170567  0.095033141 -0.015486748
     4.040283294  1.706999332 10.430360734    -0.000173081 -0.000168127  0.095968521
  length of vectors
    10.340212725 11.284214503 11.315041355     0.108373401  0.096286897  0.095968824

VASP's OUTCAR for polymorph S75, relaxed in r2SCAN+rVV10
  FREE ENERGIE OF THE ION-ELECTRON SYSTEM (eV)
  ---------------------------------------------------
  free  energy   TOTEN  =      -684.74585708 eV
  energy  without entropy=     -684.73974020  energy(sigma->0) =     -684.74279864
  in kB      -3.16823    -3.06731    -3.16916     0.02425     0.14425    -0.00245
  external pressure =       -3.13 kB  Pullay stress =        0.00 kB
 VOLUME and BASIS-vectors are now :
 -----------------------------------------------------------------------------
  energy-cutoff  :      600.00
  volume of cell :     1119.12
      direct lattice vectors                 reciprocal lattice vectors
    10.265244996  0.057648608  0.025598671     0.097699204 -0.036608031 -0.031090201
     3.935331855 10.514972676 -0.014591472    -0.000496136  0.095266535 -0.015587689
     3.953288455  1.721579071 10.395864632    -0.000241270  0.000223858  0.096246773
  length of vectors
    10.265438786 11.227274829 11.254613523     0.108866354  0.096534631  0.096247335

VASP's OUTCAR for polymorph S78, relaxed in r2SCAN+D3(BJ)
  FREE ENERGIE OF THE ION-ELECTRON SYSTEM (eV)
  ---------------------------------------------------
  free  energy   TOTEN  =      -704.47721234 eV
  energy  without entropy=     -704.43336797  energy(sigma->0) =     -704.45529016
 Edisp (eV)   -9.22337
  in kB      -4.67580    -3.24046    -3.49845    -0.02872     0.24814     0.00041
  external pressure =       -3.80 kB  Pullay stress =        0.00 kB
 VOLUME and BASIS-vectors are now :
 -----------------------------------------------------------------------------
  energy-cutoff  :      600.00
  volume of cell :     1109.15
      direct lattice vectors                 reciprocal lattice vectors
     6.794140084  0.000186133 -0.000217256     0.147185662 -0.000034019 -0.000015366
     0.002059331  8.914244207 -0.009519967    -0.000003100  0.112179128 -0.000826137
     0.001943005  0.134868046 18.313385315     0.000001744  0.000058314  0.054604439
  length of vectors
     6.794140090  8.914249528 18.313882026     0.147185666  0.112182170  0.054604470

VASP's OUTCAR for polymorph S78, relaxed in r2SCAN+D4
  FREE ENERGIE OF THE ION-ELECTRON SYSTEM (eV)
  ---------------------------------------------------
  free  energy   TOTEN  =      -701.57789460 eV
  energy  without entropy=     -701.53530644  energy(sigma->0) =     -701.55660052
  Edisp (eV):   -6.19117
  in kB      -4.35492    -3.04923    -3.28175    -0.02938     0.22686    -0.00650
  external pressure =       -3.56 kB  Pullay stress =        0.00 kB
 VOLUME and BASIS-vectors are now :
 -----------------------------------------------------------------------------
  energy-cutoff  :      600.00
  volume of cell :     1129.00
      direct lattice vectors                 reciprocal lattice vectors
     6.809924456  0.000379085 -0.000150976     0.146844509 -0.000037788 -0.000016579
     0.002316794  8.994154085  0.020441763    -0.000006216  0.111186044 -0.001193363
     0.002132087  0.197844793 18.433261141     0.000001210 -0.000123301  0.054251084
  length of vectors
     6.809924468  8.994177613 18.434322971     0.146844515  0.111192448  0.054251224

VASP's OUTCAR for polymorph S78, relaxed in r2SCAN+rVV10
  FREE ENERGIE OF THE ION-ELECTRON SYSTEM (eV)
  ---------------------------------------------------
  free  energy   TOTEN  =      -684.80049784 eV
  energy  without entropy=     -684.75674080  energy(sigma->0) =     -684.77861932
  in kB      -4.19852    -2.82373    -3.11499     0.02584     0.21753    -0.00150
  external pressure =       -3.38 kB  Pullay stress =        0.00 kB
 VOLUME and BASIS-vectors are now :
 -----------------------------------------------------------------------------
  energy-cutoff  :      600.00
  volume of cell :     1114.65
      direct lattice vectors                 reciprocal lattice vectors
     6.802430955 -0.000741617 -0.000516316     0.147006272  0.000013808  0.000008948
    -0.000840517  8.928005092  0.031578062     0.000012170  0.112009043 -0.000547793
    -0.001125624  0.089761717 18.353834238     0.000004115 -0.000192713  0.054485471
  length of vectors
     6.802431015  8.928060977 18.354053766     0.147006273  0.112010383  0.054485812

VASP's OUTCAR for polymorph S95, relaxed in r2SCAN+D3(BJ)
  FREE ENERGIE OF THE ION-ELECTRON SYSTEM (eV)
  ---------------------------------------------------
  free  energy   TOTEN  =      -704.30562745 eV
  energy  without entropy=     -704.25535815  energy(sigma->0) =     -704.28049280
 Edisp (eV)   -9.23708
  in kB      -2.62504    -2.89416    -3.53075    -0.00388     0.18313    -0.05675
  external pressure =       -3.02 kB  Pullay stress =        0.00 kB
 VOLUME and BASIS-vectors are now :
 -----------------------------------------------------------------------------
  energy-cutoff  :      600.00
  volume of cell :     1107.51
      direct lattice vectors                 reciprocal lattice vectors
     6.792048972  0.000293000 -0.000188528     0.147229928  0.049109750  0.038567377
    -3.386010611 10.145793869  0.006863313    -0.000003833  0.098551538  0.015070754
    -3.389805926 -2.457573451 16.069843147     0.000001729 -0.000041514  0.062222377
  length of vectors
     6.792048981 10.695898663 16.606333438     0.159924550  0.099697208  0.062222391

VASP's OUTCAR for polymorph S95, relaxed in r2SCAN+D4
  FREE ENERGIE OF THE ION-ELECTRON SYSTEM (eV)
  ---------------------------------------------------
  free  energy   TOTEN  =      -701.40371402 eV
  energy  without entropy=     -701.35459685  energy(sigma->0) =     -701.37915543
  Edisp (eV):   -6.20075
  in kB      -2.32155    -2.63155    -3.21676     0.00614     0.18147    -0.05600
  external pressure =       -2.72 kB  Pullay stress =        0.00 kB
 VOLUME and BASIS-vectors are now :
 -----------------------------------------------------------------------------
  energy-cutoff  :      600.00
  volume of cell :     1126.93
      direct lattice vectors                 reciprocal lattice vectors
     6.807690346  0.000144564  0.000002820     0.146891643  0.048941371  0.038206805
    -3.394031037 10.190364949 -0.004597113    -0.000002090  0.098137992  0.015019341
    -3.397103731 -2.486344041 16.245567408    -0.000000026  0.000027762  0.061559496
  length of vectors
     6.807690348 10.740717183 16.782153642     0.159474677  0.099280643  0.061559502

VASP's OUTCAR for polymorph S95, relaxed in r2SCAN+rVV10
  FREE ENERGIE OF THE ION-ELECTRON SYSTEM (eV)
  ---------------------------------------------------
  free  energy   TOTEN  =      -684.62967692 eV
  energy  without entropy=     -684.57915347  energy(sigma->0) =     -684.60441519
  in kB      -2.25317    -2.61264    -3.15826     0.02794     0.08625    -0.06389
  external pressure =       -2.67 kB  Pullay stress =        0.00 kB
 VOLUME and BASIS-vectors are now :
 -----------------------------------------------------------------------------
  energy-cutoff  :      600.00
  volume of cell :     1113.51
      direct lattice vectors                 reciprocal lattice vectors
     6.800861165 -0.000000000 -0.000000000     0.147040202  0.049065011  0.038498113
    -3.390841998 10.161825657 -0.000000000     0.000000000  0.098407514  0.015098149
    -3.393649737 -2.472024542 16.112292351     0.000000000  0.000000000  0.062064415
  length of vectors
     6.800861165 10.712633203 16.650337194     0.159719445  0.099558992  0.062064415

VASP's OUTCAR for polymorph S88, relaxed in r2SCAN+D3(BJ)
  FREE ENERGIE OF THE ION-ELECTRON SYSTEM (eV)
  ---------------------------------------------------
  free  energy   TOTEN  =      -352.19668788 eV
  energy  without entropy=     -352.17446446  energy(sigma->0) =     -352.18557617
 Edisp (eV)   -4.62553
  in kB      -1.60390    -3.25496    -3.43796    -0.01728    -0.10657     0.03592
  external pressure =       -2.77 kB  Pullay stress =        0.00 kB
 VOLUME and BASIS-vectors are now :
 -----------------------------------------------------------------------------
  energy-cutoff  :      600.00
  volume of cell :      552.55
      direct lattice vectors                 reciprocal lattice vectors
     6.832441271  0.001282313 -0.001695193     0.146357754  0.056074886  0.031066095
    -3.363437693  8.776599225  0.003810640    -0.000007084  0.113911619  0.057614339
    -0.170224816 -4.659387772  9.212241368     0.000026935 -0.000036801  0.108533100
  length of vectors
     6.832441601  9.399011735 10.324933991     0.159781373  0.127652924  0.108533110

VASP's OUTCAR for polymorph S88, relaxed in r2SCAN+D4
  FREE ENERGIE OF THE ION-ELECTRON SYSTEM (eV)
  ---------------------------------------------------
  free  energy   TOTEN  =      -350.74247581 eV
  energy  without entropy=     -350.71519138  energy(sigma->0) =     -350.72883360
  Edisp (eV):   -3.09869
  in kB      -1.97021    -3.03886    -3.03100     0.04539    -0.04794     0.00172
  external pressure =       -2.68 kB  Pullay stress =        0.00 kB
 VOLUME and BASIS-vectors are now :
 -----------------------------------------------------------------------------
  energy-cutoff  :      600.00
  volume of cell :      563.17
      direct lattice vectors                 reciprocal lattice vectors
     6.852135753 -0.000678894  0.001074747     0.145940528  0.055666402  0.031155598
    -3.372447431  8.858763534 -0.030772501     0.000002125  0.113084447  0.057883209
    -0.169550765 -4.757366319  9.294310255    -0.000016869  0.000367974  0.107780750
  length of vectors
     6.852135871  9.479031595 10.442484612     0.159273530  0.127037625  0.107781379

VASP's OUTCAR for polymorph S88, relaxed in r2SCAN+rVV10
  FREE ENERGIE OF THE ION-ELECTRON SYSTEM (eV)
  ---------------------------------------------------
  free  energy   TOTEN  =      -342.36129838 eV
  energy  without entropy=     -342.34133404  energy(sigma->0) =     -342.35131621
  in kB      -1.71379    -3.14755    -2.95416    -0.00882    -0.16252    -0.01562
  external pressure =       -2.61 kB  Pullay stress =        0.00 kB
 VOLUME and BASIS-vectors are now :
 -----------------------------------------------------------------------------
  energy-cutoff  :      600.00
  volume of cell :      556.30
      direct lattice vectors                 reciprocal lattice vectors
     6.845033815 -0.000208592  0.000571484     0.146090421  0.055928648  0.031135457
    -3.367811987  8.796932908  0.000144775    -0.000001357  0.113674514  0.057747825
    -0.172202967 -4.693201530  9.238394118    -0.000009037 -0.000005241  0.108241090
  length of vectors
     6.845033842  9.419564013 10.363576619     0.159498719  0.127501789  0.108241090

VASP's OUTCAR for polymorph S97, relaxed in r2SCAN+D3(BJ)
  FREE ENERGIE OF THE ION-ELECTRON SYSTEM (eV)
  ---------------------------------------------------
  free  energy   TOTEN  =      -704.27361520 eV
  energy  without entropy=     -704.23422093  energy(sigma->0) =     -704.25391806
 Edisp (eV)   -9.22931
  in kB      -2.79917    -2.46810    -2.94333     0.11707    -0.06751     0.00331
  external pressure =       -2.74 kB  Pullay stress =        0.00 kB
 VOLUME and BASIS-vectors are now :
 -----------------------------------------------------------------------------
  energy-cutoff  :      600.00
  volume of cell :     1108.47
      direct lattice vectors                 reciprocal lattice vectors
     6.800151706 -0.001114060  0.000162539     0.147048078 -0.049011833 -0.023645159
     3.387374824 10.169386022 -0.013249731     0.000016464  0.098309328 -0.014998539
     3.391517470  2.444300506 16.025118912    -0.000001478  0.000081780  0.062389872
  length of vectors
     6.800151799 10.718717079 16.561444136     0.156794103  0.099446872  0.062389926

VASP's OUTCAR for polymorph S97, relaxed in r2SCAN+D4
  FREE ENERGIE OF THE ION-ELECTRON SYSTEM (eV)
  ---------------------------------------------------
  free  energy   TOTEN  =      -701.37846330 eV
  energy  without entropy=     -701.33985456  energy(sigma->0) =     -701.35915893
  Edisp (eV):   -6.19073
  in kB      -3.04468    -2.81019    -3.06826    -0.00947    -0.06817     0.06016
  external pressure =       -2.97 kB  Pullay stress =        0.00 kB
 VOLUME and BASIS-vectors are now :
 -----------------------------------------------------------------------------
  energy-cutoff  :      600.00
  volume of cell :     1129.08
      direct lattice vectors                 reciprocal lattice vectors
     6.818944611  0.001476002 -0.000278753     0.146659870 -0.048803020 -0.023326359
     3.400615976 10.220229720 -0.001893947    -0.000021791  0.097849639 -0.014948406
     3.400787290  2.475887481 16.201767104     0.000002521  0.000010599  0.061719514
  length of vectors
     6.818944776 10.771132165 16.738955472     0.156316894  0.098984884  0.061719515

VASP's OUTCAR for polymorph S97, relaxed in r2SCAN+rVV10
  FREE ENERGIE OF THE ION-ELECTRON SYSTEM (eV)
  ---------------------------------------------------
  free  energy   TOTEN  =      -684.59777189 eV
  energy  without entropy=     -684.55727036  energy(sigma->0) =     -684.57752112
  in kB      -2.67507    -2.57055    -3.23174     0.02195    -0.19781     0.03139
  external pressure =       -2.83 kB  Pullay stress =        0.00 kB
 VOLUME and BASIS-vectors are now :
 -----------------------------------------------------------------------------
  energy-cutoff  :      600.00
  volume of cell :     1115.45
      direct lattice vectors                 reciprocal lattice vectors
     6.807970431  0.003658485  0.000364887     0.146914162 -0.048844859 -0.023494386
     3.387465182 10.187757838  0.002000892    -0.000051952  0.098177256 -0.015056401
     3.393248583  2.468737282 16.086019555    -0.000003326 -0.000011104  0.062168189
  length of vectors
     6.807971424 10.736169435 16.624344343     0.156593670  0.099325080  0.062168190

VASP's OUTCAR for polymorph S84, relaxed in r2SCAN+D3(BJ)
  FREE ENERGIE OF THE ION-ELECTRON SYSTEM (eV)
  ---------------------------------------------------
  free  energy   TOTEN  =      -704.57777916 eV
  energy  without entropy=     -704.55596347  energy(sigma->0) =     -704.56687132
 Edisp (eV)   -9.23658
  in kB      -3.04781    -3.21639    -3.23946     0.01367     0.03606     0.00297
  external pressure =       -3.17 kB  Pullay stress =        0.00 kB
 VOLUME and BASIS-vectors are now :
 -----------------------------------------------------------------------------
  energy-cutoff  :      600.00
  volume of cell :     1107.55
      direct lattice vectors                 reciprocal lattice vectors
     6.825014187 -0.000994196  0.000453066     0.146519808  0.000205322  0.000964586
    -0.012406686  8.874784063 -0.004527176     0.000016266  0.112679956  0.002224892
    -0.119873198 -0.361033927 18.285492315    -0.000003626  0.000027893  0.054688691
  length of vectors
     6.825014274  8.874793890 18.289448988     0.146523127  0.112701920  0.054688698

VASP's OUTCAR for polymorph S84, relaxed in r2SCAN+D4
  FREE ENERGIE OF THE ION-ELECTRON SYSTEM (eV)
  ---------------------------------------------------
  free  energy   TOTEN  =      -701.67424612 eV
  energy  without entropy=     -701.65226386  energy(sigma->0) =     -701.66325499
  Edisp (eV):   -6.19551
  in kB      -2.99068    -3.04797    -3.09966     0.01093     0.03803     0.00550
  external pressure =       -3.05 kB  Pullay stress =        0.00 kB
 VOLUME and BASIS-vectors are now :
 -----------------------------------------------------------------------------
  energy-cutoff  :      600.00
  volume of cell :     1127.88
      direct lattice vectors                 reciprocal lattice vectors
     6.841693151 -0.001361356  0.000726095     0.146162584  0.000203273  0.001000785
    -0.012433857  8.957882308 -0.003532624     0.000021883  0.111634784  0.003110284
    -0.125296734 -0.512719163 18.403476951    -0.000005763  0.000021421  0.054338116
  length of vectors
     6.841693325  8.957891634 18.411044080     0.146166152  0.111678106  0.054338120

VASP's OUTCAR for polymorph S84, relaxed in r2SCAN+rVV10
  FREE ENERGIE OF THE ION-ELECTRON SYSTEM (eV)
  ---------------------------------------------------
  free  energy   TOTEN  =      -684.89775904 eV
  energy  without entropy=     -684.87522765  energy(sigma->0) =     -684.88649334
  in kB      -4.53590    -3.19938    -3.49049    -0.00872    -0.08811    -0.00352
  external pressure =       -3.74 kB  Pullay stress =        0.00 kB
 VOLUME and BASIS-vectors are now :
 -----------------------------------------------------------------------------
  energy-cutoff  :      600.00
  volume of cell :     1114.68
      direct lattice vectors                 reciprocal lattice vectors
     6.843007329  0.000173395 -0.000712833     0.146134674  0.000189190  0.000955611
    -0.011529391  8.886391270  0.003796054    -0.000002592  0.112530550  0.002495101
    -0.119341445 -0.406438505 18.330495699     0.000005683 -0.000023297  0.054553419
  length of vectors
     6.843007368  8.886399560 18.335389475     0.146137921  0.112558208  0.054553424
